# Thermal expansion and heat capacity: Ga2Sb5F21, polymorph S7

The nominal charges in Ga2Sb5F21 are Ga +3, Sb +3 and F -1.

Thermal expansion and heat capacity of polymorph S7, from harmonic phonons in the learned potential
| At 300 K | Value | Error bar | The bar covers |
| --- | --- | --- | --- |
| Volume expansion, first order (10⁻⁶/K) | 82.7 | ±4.8 | supercell, mesh and strain; the two theories |
| Volume expansion, quasi-harmonic over volume (10⁻⁶/K) | 77.9 | ±5.0 | the two theories; the fit's range |
| Grüneisen parameter, αBV/Cv | 0.80 | ±0.05 | supercell, mesh and strain; the two theories |
| Cp (J/(K mol of atoms)) | 21.53 | ±0.07 | supercell, mesh and strain; the expansion's bar |
| Vibrational entropy (J/(K mol of atoms)) | 27.79 | ±0.02 | supercell, mesh and strain |
| Static bulk modulus (GPa) | 22.3 | ±0.1 | supercell, mesh and strain |
| Bulk modulus, quasi-harmonic over volume (GPa) | 19.4 | ±0.3 | the fit's range |
| Cp (J/(g K)) | 0.525 | ±0.002 | supercell, mesh and strain; the expansion's bar |
| Debye temperature of the hot limit, from the mean square frequency (K) | 600 | not calculated | nothing |

Linear expansion of S7 at 300 K, to first order (10⁻⁶/K)
| Run | Along a | Along b | Along c | Least principal value | Middle | Greatest |
| --- | --- | --- | --- | --- | --- | --- |
| Main | 26.6 | 20.6 | 29.1 | 15.8 | 26.0 | 40.9 |
| Repeated with other settings | 26.8 | 19.3 | 33.1 | 18.5 | 24.7 | 39.9 |

Against temperature
| T (K) | Volume expansion, first order (10⁻⁶/K) | Volume expansion, quasi-harmonic over volume (10⁻⁶/K) | Cp, first order (J/(g K)) | Bulk modulus, quasi-harmonic over volume (GPa) |
| --- | --- | --- | --- | --- |
| 100 | 60.6 | 56.6 | 0.284 | 20.8 |
| 200 | 77.2 | 72.9 | 0.447 | 20.1 |
| 300 | 82.7 | 77.9 | 0.525 | 19.4 |
| 400 | 85.0 | 79.3 | 0.566 | 18.8 |
| 600 | 86.8 | 77.8 | 0.606 | 17.8 |

Sources of the error bar on the first-order volume expansion of S7, added in quadrature
| Source | Arithmetic | Change (10⁻⁶/K) |
| --- | --- | --- |
| supercell, mesh and strain | 83.09 − 82.66 | 0.43 |
| the two theories | 77.90 − 82.66 | −4.76 |

Limits and warnings
No bar covers anharmonicity beyond the quasi-harmonic level or the functional's error.
With the force constants interpolated between the supercell's own wave vectors, S7 has imaginary modes down to 0.44i THz, which are left out of any sum that meets them. At q = (−1/9, −1/6, −1/18) in the conventional cell's reciprocal axes, interpolation gives 0.42i THz, and a supercell that holds that wave vector gives 0.38 THz. So that mode is an artefact of the interpolation. False softness tends to overstate the atoms' thermal motion, and makes other values that hang on the lowest modes less sure.
In S7 45% of the rms force at 600 K isn't harmonic, so its values at that temperature and above are rough.
No separate long-range electric term is added to the phonons, so the splitting of longitudinal from transverse optical modes is missing at Γ and rough near it.
Values above room temperature assume that the phase survives.

Wall time and hardware
The relaxation and the phonons at rest, under strain and at each volume, with their tests, in the learned potential, for S7 (28 atoms in the cell): 67 s on one H100 and 20 CPU cores, both shared with up to five other calculations.
